# Thermodynamic integration for F1-1: Cs6KTlZn6Au4Cl24

Its self-consistent runs, the preliminary ones and those for corrections included. Energies and band edges depend on the cutoff and k-points, and different programs and functionals share no zero
| Program | Functional | Cutoff (eV) | Cell | Å³/atom | k-points | Energy (eV) | Pressure (GPa) | Largest force (eV/Å) |
| --- | --- | --- | --- | --- | --- | --- | --- | --- |
| VASP | r2scan+rvv10 | 600 | Cs6K1Tl1Zn6Au4Cl24 | 29.897 | 7 | −668.37331 | 0.072 | 0.0284 |
| VASP | r2scan+rvv10 | 600 | Cs12K2Tl2Zn12Au8Cl48 | 35.513 | 2 | −1316.24480 | −0.010 | 4.3593 |
| VASP | r2scan+rvv10 | 600 | Cs12K2Tl2Zn12Au8Cl48 | 38.694 | 2 | −1312.23119 | −0.315 | 4.0263 |
| VASP | r2scan+rvv10 | 600 | Cs6K1Tl1Zn6Au4Cl24 | 40.090 | 3 | −652.50038 | −0.503 | 4.5047 |
| VASP | r2scan+rvv10 | 600 | Cs12K2Tl2Zn12Au8Cl48 | 30.516 | 2 | −1333.00390 | 0.100 | 1.8789 |
| VASP | r2scan+rvv10 | 600 | Cs12K2Tl2Zn12Au8Cl48 | 43.274 | 2 | −1302.70100 | −0.039 | 4.7623 |
| VASP | r2scan+rvv10 | 600 | Cs6K1Tl1Zn6Au4Cl24 | 42.201 | 3 | −652.86727 | −0.046 | 5.1499 |
| VASP | r2scan+rvv10 | 600 | Cs12K2Tl2Zn12Au8Cl48 | 36.836 | 2 | −1317.21033 | −0.088 | 3.9383 |
| VASP | r2scan+rvv10 | 600 | Cs12K2Tl2Zn12Au8Cl48 | 33.404 | 2 | −1323.87457 | 0.178 | 2.1336 |
| VASP | r2scan+rvv10 | 600 | Cs6K1Tl1Zn6Au4Cl24 | 39.521 | 3 | −654.89284 | −0.570 | 4.0575 |
| VASP | r2scan+rvv10 | 600 | Cs12K2Tl2Zn12Au8Cl48 | 33.847 | 2 | −1326.82744 | −0.748 | 2.4325 |
| VASP | r2scan+rvv10 | 600 | Cs12K2Tl2Zn12Au8Cl48 | 30.849 | 2 | −1332.20003 | −0.218 | 1.9528 |
| VASP | r2scan+rvv10 | 600 | Cs6K1Tl1Zn6Au4Cl24 | 31.330 | 3 | −663.77993 | −0.436 | 2.0475 |
| VASP | r2scan+rvv10 | 600 | Cs12K2Tl2Zn12Au8Cl48 | 42.008 | 2 | −1301.42594 | 0.155 | 5.6783 |
